# Local structure and the atoms' vibrations: CsRbAgBrF2, polymorph S191

The nominal charges in CsRbAgBrF2 are Cs +1, Rb +1, Ag +1, Br -1 and F -1.

Local structure and the atoms' vibrations of polymorph S191: near contacts, from the learned potential's harmonic phonons
| Pair | Contacts in the primitive cell | Mean length (Å) | Static variance (Å²) | Thermal σ² at 20 K (Å²) | At 300 K | Range of lengths (Å) | Range of σ² at 300 K |
| --- | --- | --- | --- | --- | --- | --- | --- |
| Rb–F | 10 | 2.826 | 0.0050 | 0.0074 | 0.0258 | 2.653 to 2.905 | 0.0142 to 0.0339 |
| Ag–F | 3 | 2.314 | 0.0026 | 0.0046 | 0.0122 | 2.268 to 2.385 | 0.0087 to 0.0177 |
| Cs–F | 10 | 2.994 | 0.0040 | 0.0071 | 0.0267 | 2.875 to 3.075 | 0.0183 to 0.0329 |
| Ag–Br | 5 | 2.655 | 0.0047 | 0.0029 | 0.0117 | 2.615 to 2.792 | 0.0084 to 0.0235 |
| Cs–Br from 3.59 Å | 4 | 3.688 | 0.0129 | 0.0049 | 0.0330 | 3.592 to 3.870 | 0.0247 to 0.0459 |
| Cs–Br from 4.38 Å | 1 | 4.375 | 0.0000 | 0.0087 | 0.0852 | 4.375 to 4.375 | 0.0852 to 0.0852 |

The atoms' vibrations in S191, where β is the reduced partition function ratio for a nominal isotope one unit heavier than the element's mean mass
| Element | Kinetic energy at 300 K (meV) | Mean force constant (N/m) | 1000 ln β per mass unit at 300 K | At 600 K |
| --- | --- | --- | --- | --- |
| F | 41.42 | 41 | 5.11 | 1.29 |
| Br | 39.73 | 61 | 0.46 | 0.11 |
| Rb | 39.39 | 41 | 0.27 | 0.07 |
| Ag | 39.43 | 56 | 0.23 | 0.06 |
| Cs | 39.14 | 38 | 0.10 | 0.03 |

Limits and warnings
The motion is harmonic, so the peaks are symmetric. These values have no error bar of their own.
With the force constants interpolated between the supercell's own wave vectors, S191 has imaginary modes down to 0.10i THz, which are left out of any sum that meets them. At q = (−1/23, 2/23, 4/23) in the conventional cell's reciprocal axes, interpolation gives 0.10i THz, and a supercell that holds that wave vector gives 0.33 THz. So that mode is an artefact of the interpolation.
In S191 42% of the rms force at 300 K isn't harmonic, so its values at that temperature and above are rough.
No separate long-range electric term is added to the phonons, so the splitting of longitudinal from transverse optical modes is missing at Γ and rough near it.

Wall time and hardware
The phonons, the pair distributions and the neutron spectra together, in the learned potential, for S191 (12 atoms in the cell): 6 s on one H100 and 20 CPU cores, both shared with up to five other calculations.
